# Thermal conductivity of the lattice: SrVPo3, polymorph S40

The nominal charges in SrVPo3 are Sr +2, V +4 and Po -2.

Thermal conductivity of the lattice of polymorph S40, from three-phonon and isotope scattering in PET-MAD (phono3py, relaxation times, with the terms between branches)
| T (K) | Mean over directions (W/(m K)) | Share from coherence between branches |
| --- | --- | --- |
| 100 | 0.269 | 78% |
| 200 | 0.247 | 88% |
| 300 | 0.234 | 91% |
| 600 | 0.215 | 95% |
| 900 | 0.204 | 97% |

At 300 K, in W/(m K)
| Mean | Error bar | Along a | Along b | Along c | Mean with 30 nm grains |
| --- | --- | --- | --- | --- | --- |
| 0.234 | ±0.010 | 0.285 | 0.275 | 0.139 | 0.233 |

Sources of the error bar of S40, added in quadrature
| Source | Arithmetic | Change (W/(m K)) |
| --- | --- | --- |
| Mesh, carried on to an endless one | (0.234 − 0.232)/(∛(72/24) − 1) | 0.005 |
| Range of the constants | 0.241 − 0.232 | 0.009 |

Diffusivity κ/C and effusivity √(κC) of S40, from the mean conductivity and the harmonic heat capacity
| T (K) | κ (W/(m K)) | C (MJ/(m³ K)) | Diffusivity (mm²/s) | Effusivity (W √s/(m² K)) |
| --- | --- | --- | --- | --- |
| 100 | 0.269 | 1.06 | 0.254 | 530 |
| 300 | 0.234 | 1.24 | 0.189 | 540 |
| 600 | 0.215 | 1.27 | 0.170 | 520 |

The modes of S40 at 300 K, with medians weighted by the heat carried as particles
| Median frequency (THz) | Speed (km/s) | Lifetime (ps) | Mean free path (nm) |
| --- | --- | --- | --- |
| 1.2 | 0.57 | 0.89 | 0.41 |

Anharmonicity of S40
| T (K) | Width ÷ frequency, capped at 100%, mean by heat capacity | Heat capacity in overdamped modes | Anharmonic share of the rms force |
| --- | --- | --- | --- |
| 100 | 6.1% | 0.2% | 24% |
| 300 | 15.8% | 2.2% | 47% |
| 600 | 27.3% | 6.6% | 64% |

Limits and warnings
The bar is the mean's alone, and covers the mesh and the range of the third-order constants, but those constants weren't tested against DFT for S40. It doesn't cover the harmonic supercell's size, four-phonon scattering, the shift of frequencies with temperature or defects, which may matter more.
In S40 the modes' widths at 300 K average 16% of their frequencies, counting none as over 100%, and modes wider than their frequency hold 2.2% of the heat capacity. The theory takes the widths to be small, so the value is far rougher than its bar.
For these phonons DFT's structure of S40 was relaxed afresh in PET-MAD, which changed it by −0.7% in volume and up to 0.84 Å in an atom's place. The phonons are those of the result, which can differ from the search's structure too.
With the force constants interpolated between the supercell's own wave vectors, S40 has imaginary modes down to 0.19i THz, which are left out of any sum that meets them. At q = (0, 1/2, 0) in the conventional cell's reciprocal axes, interpolation gives 0.19i THz, and a supercell that holds that wave vector gives 0.37 THz. So that mode is an artefact of the interpolation.
The potential has no spins, so magnetic order, its heat capacity and its coupling to the lattice are left out.
In S40 47% of the rms force at 300 K isn't harmonic, so its values at that temperature and above are rough.
No separate long-range electric term is added to the phonons, so the splitting of longitudinal from transverse optical modes is missing at Γ and rough near it.
The values are for a perfect crystal, and assume that the phase survives at each temperature.

Potential
The potential here is PET-MAD (pet-mad-s v1.6.0), an open one that learned r²SCAN and covers these elements. It has no spin–orbit coupling, and no bar covers that. Po is given a mass of 208.98, and the heat and damage of radioactive decay are left out.

Wall time and hardware
The test of anharmonicity, the third-order constants and phono3py's three runs, in PET-MAD, for S40 (60 atoms in the cell): 4,906 s on 60 CPU cores, of which the potential used 32.


